# A comparison of methods: K2AgPb3AuO6

The nominal charges in K2AgPb3AuO6 are K +1, Ag +1, Pb +2, Au +3 and O -2.

VASP's OUTCAR for polymorph F3, relaxed in r2SCAN+D3(BJ)
  FREE ENERGIE OF THE ION-ELECTRON SYSTEM (eV)
  ---------------------------------------------------
  free  energy   TOTEN  =      -305.60546902 eV
  energy  without entropy=     -305.60546902  energy(sigma->0) =     -305.60546902
 Edisp (eV)   -1.51388
  in kB      -1.32772    -1.35793    -1.33061    -0.00704     0.00095    -0.00120
  external pressure =       -1.34 kB  Pullay stress =        0.00 kB
 VOLUME and BASIS-vectors are now :
 -----------------------------------------------------------------------------
  energy-cutoff  :      600.00
  volume of cell :      236.62
      direct lattice vectors                 reciprocal lattice vectors
     5.960041391 -0.000289671  0.000203298     0.167782679 -0.029578152 -0.001379422
     1.143004341  6.483812574 -0.002076753     0.000010192  0.154203120 -0.079075668
     0.603755478  3.139308890  6.121951191    -0.000005568  0.000053293  0.163319835
  length of vectors
     5.960041402  6.583789846  6.906378746     0.170375460  0.173296173  0.163319844

VASP's OUTCAR for polymorph F3, relaxed in r2SCAN+D4
  FREE ENERGIE OF THE ION-ELECTRON SYSTEM (eV)
  ---------------------------------------------------
  free  energy   TOTEN  =      -305.16805155 eV
  energy  without entropy=     -305.16805155  energy(sigma->0) =     -305.16805155
  Edisp (eV):   -1.06891
  in kB      -0.72661    -0.77886    -0.77573     0.02337     0.00261    -0.00949
  external pressure =       -0.76 kB  Pullay stress =        0.00 kB
 VOLUME and BASIS-vectors are now :
 -----------------------------------------------------------------------------
  energy-cutoff  :      600.00
  volume of cell :      237.94
      direct lattice vectors                 reciprocal lattice vectors
     5.969925650 -0.004849348 -0.000899546     0.167482194 -0.029394818 -0.001343569
     1.139940086  6.495094725 -0.001829103     0.000113136  0.153920260 -0.078926061
     0.601221238  3.145170192  6.134519148     0.000024593  0.000041583  0.162988232
  length of vectors
     5.969927687  6.594370496  6.919962983     0.170047481  0.172976248  0.162988239

VASP's OUTCAR for polymorph F3, relaxed in r2SCAN+rVV10
  FREE ENERGIE OF THE ION-ELECTRON SYSTEM (eV)
  ---------------------------------------------------
  free  energy   TOTEN  =      -299.86691899 eV
  energy  without entropy=     -299.86691899  energy(sigma->0) =     -299.86691899
  in kB      -1.96275    -2.00024    -1.97951    -0.00618    -0.04697     0.00029
  external pressure =       -1.98 kB  Pullay stress =        0.00 kB
 VOLUME and BASIS-vectors are now :
 -----------------------------------------------------------------------------
  energy-cutoff  :      600.00
  volume of cell :      236.14
      direct lattice vectors                 reciprocal lattice vectors
     5.957442025 -0.002461694  0.005362212     0.167846122 -0.029667993 -0.001225544
     1.145496537  6.480483395  0.003441870     0.000135019  0.154327652 -0.079157526
     0.599227101  3.137399258  6.117780465    -0.000147192 -0.000060821  0.163503582
  length of vectors
     5.957444947  6.580945160  6.901419060     0.170452375  0.173444390  0.163503660

VASP's OUTCAR for polymorph F2, relaxed in r2SCAN+D3(BJ)
  FREE ENERGIE OF THE ION-ELECTRON SYSTEM (eV)
  ---------------------------------------------------
  free  energy   TOTEN  =      -610.87058300 eV
  energy  without entropy=     -610.87058300  energy(sigma->0) =     -610.87058300
 Edisp (eV)   -2.92026
  in kB      -1.65965    -1.98757    -1.56556     0.40346     0.09850    -0.20011
  external pressure =       -1.74 kB  Pullay stress =        0.00 kB
 VOLUME and BASIS-vectors are now :
 -----------------------------------------------------------------------------
  energy-cutoff  :      600.00
  volume of cell :      490.59
      direct lattice vectors                 reciprocal lattice vectors
     5.984079753 -0.000000000 -0.000000000     0.167110072 -0.010113671 -0.004252473
     0.425179819  7.025325341  0.000000000     0.000000000  0.142342162 -0.016416981
     0.378415017  1.345913850 11.669641596     0.000000000 -0.000000000  0.085692435
  length of vectors
     5.984079753  7.038179738 11.753093933     0.167469836  0.143285758  0.085692435

VASP's OUTCAR for polymorph F2, relaxed in r2SCAN+D4
  FREE ENERGIE OF THE ION-ELECTRON SYSTEM (eV)
  ---------------------------------------------------
  free  energy   TOTEN  =      -610.03064557 eV
  energy  without entropy=     -610.03064557  energy(sigma->0) =     -610.03064557
  Edisp (eV):   -2.07159
  in kB      -0.22177    -0.55677    -0.37035     0.28930     0.18567    -0.21742
  external pressure =       -0.38 kB  Pullay stress =        0.00 kB
 VOLUME and BASIS-vectors are now :
 -----------------------------------------------------------------------------
  energy-cutoff  :      600.00
  volume of cell :      492.20
      direct lattice vectors                 reciprocal lattice vectors
     5.989007307  0.000000000  0.000000000     0.166972580 -0.009717510 -0.004453309
     0.409075268  7.028997667 -0.000000000     0.000000000  0.142267795 -0.016400960
     0.390284319  1.347894057 11.692115098     0.000000000  0.000000000  0.085527725
  length of vectors
     5.989007307  7.040891334 11.776022066     0.167314388  0.143210045  0.085527725

VASP's OUTCAR for polymorph F2, relaxed in r2SCAN+rVV10
  FREE ENERGIE OF THE ION-ELECTRON SYSTEM (eV)
  ---------------------------------------------------
  free  energy   TOTEN  =      -599.37099728 eV
  energy  without entropy=     -599.37099728  energy(sigma->0) =     -599.37099728
  in kB      -1.02198    -2.03455    -1.52351     0.08404     0.33573     0.04374
  external pressure =       -1.53 kB  Pullay stress =        0.00 kB
 VOLUME and BASIS-vectors are now :
 -----------------------------------------------------------------------------
  energy-cutoff  :      600.00
  volume of cell :      488.99
      direct lattice vectors                 reciprocal lattice vectors
     5.970711682 -0.008980835  0.009006094     0.167475137 -0.010280472 -0.004228554
     0.430607549  7.009426313  0.013207877     0.000239401  0.142681286 -0.016433031
     0.377632306  1.345257686 11.685823324    -0.000129341 -0.000153342  0.085595606
  length of vectors
     5.970725228  7.022652956 11.769060759     0.167843648  0.143624688  0.085595841

VASP's OUTCAR for PbO (Pbcm), relaxed in r2SCAN+D3(BJ)
  FREE ENERGIE OF THE ION-ELECTRON SYSTEM (eV)
  ---------------------------------------------------
  free  energy   TOTEN  =     -2072.61866463 eV
  energy  without entropy=    -2072.61866463  energy(sigma->0) =    -2072.61866463
 Edisp (eV)   -7.10342
  in kB      -1.41684    -1.69525    -1.59679     0.00000     0.00000     0.00000
  external pressure =       -1.57 kB  Pullay stress =        0.00 kB
 VOLUME and BASIS-vectors are now :
 -----------------------------------------------------------------------------
  energy-cutoff  :      600.00
  volume of cell :     1292.35
      direct lattice vectors                 reciprocal lattice vectors
     5.080075470  0.000000000  0.000000000     0.196847469  0.000000000  0.000000000
     0.000000000  5.641325573  0.000000000     0.000000000  0.177263302  0.000000000
     0.000000000  0.000000000 45.095177074     0.000000000  0.000000000  0.022175320
  length of vectors
     5.080075470  5.641325573 45.095177074     0.196847469  0.177263302  0.022175320

VASP's OUTCAR for PbO (Pbcm), relaxed in r2SCAN+D4
  FREE ENERGIE OF THE ION-ELECTRON SYSTEM (eV)
  ---------------------------------------------------
  free  energy   TOTEN  =     -2071.59898952 eV
  energy  without entropy=    -2071.59898952  energy(sigma->0) =    -2071.59898952
  Edisp (eV):   -6.02805
  in kB      -1.30960    -1.48031    -1.39661     0.00000     0.00000     0.00000
  external pressure =       -1.40 kB  Pullay stress =        0.00 kB
 VOLUME and BASIS-vectors are now :
 -----------------------------------------------------------------------------
  energy-cutoff  :      600.00
  volume of cell :     1304.02
      direct lattice vectors                 reciprocal lattice vectors
     5.118001344  0.000000000  0.000000000     0.195388772  0.000000000  0.000000000
     0.000000000  5.645650609  0.000000000     0.000000000  0.177127504  0.000000000
     0.000000000  0.000000000 45.130606990     0.000000000  0.000000000  0.022157912
  length of vectors
     5.118001344  5.645650609 45.130606990     0.195388772  0.177127504  0.022157912

VASP's OUTCAR for PbO (Pbcm), relaxed in r2SCAN+rVV10
  FREE ENERGIE OF THE ION-ELECTRON SYSTEM (eV)
  ---------------------------------------------------
  free  energy   TOTEN  =     -2043.52155994 eV
  energy  without entropy=    -2043.52155994  energy(sigma->0) =    -2043.52155994
  in kB      -1.72222    -1.44129    -1.39094     0.00000     0.00000     0.00000
  external pressure =       -1.52 kB  Pullay stress =        0.00 kB
 VOLUME and BASIS-vectors are now :
 -----------------------------------------------------------------------------
  energy-cutoff  :      600.00
  volume of cell :     1276.21
      direct lattice vectors                 reciprocal lattice vectors
     5.023805013  0.000000000  0.000000000     0.199052311  0.000000000  0.000000000
     0.000000000  5.637283586  0.000000000     0.000000000  0.177390402  0.000000000
     0.000000000  0.000000000 45.063042313     0.000000000  0.000000000  0.022191134
  length of vectors
     5.023805013  5.637283586 45.063042313     0.199052311  0.177390402  0.022191134

VASP's OUTCAR for KPbO2, relaxed in r2SCAN+D3(BJ)
  FREE ENERGIE OF THE ION-ELECTRON SYSTEM (eV)
  ---------------------------------------------------
  free  energy   TOTEN  =      -329.77940988 eV
  energy  without entropy=     -329.77940988  energy(sigma->0) =     -329.77940988
 Edisp (eV)   -1.73554
  in kB      -1.03190    -1.10463    -1.15691     0.05792     0.02308     0.03572
  external pressure =       -1.10 kB  Pullay stress =        0.00 kB
 VOLUME and BASIS-vectors are now :
 -----------------------------------------------------------------------------
  energy-cutoff  :      600.00
  volume of cell :      275.84
      direct lattice vectors                 reciprocal lattice vectors
     6.366029276  0.005446505  0.001896031     0.157035227  0.043684686  0.037563187
    -1.868711395  6.719121271 -0.001841790    -0.000152805  0.148809947  0.085582822
    -0.510613749 -3.708751370  6.447801710    -0.000046221  0.000029661  0.155105019
  length of vectors
     6.366031888  6.974143411  7.455850724     0.167270461  0.171664915  0.155105028

VASP's OUTCAR for KPbO2, relaxed in r2SCAN+D4
  FREE ENERGIE OF THE ION-ELECTRON SYSTEM (eV)
  ---------------------------------------------------
  free  energy   TOTEN  =      -329.13349511 eV
  energy  without entropy=     -329.13349511  energy(sigma->0) =     -329.13349511
  Edisp (eV):   -1.07370
  in kB      -1.07098    -1.13346    -1.27844     0.11333     0.07208     0.08466
  external pressure =       -1.16 kB  Pullay stress =        0.00 kB
 VOLUME and BASIS-vectors are now :
 -----------------------------------------------------------------------------
  energy-cutoff  :      600.00
  volume of cell :      278.94
      direct lattice vectors                 reciprocal lattice vectors
     6.399746172  0.016691392  0.009307484     0.156089144  0.043289553  0.037231730
    -1.866749958  6.731866802 -0.001077127    -0.000511036  0.148419130  0.085219243
    -0.512352276 -3.715680727  6.468213698    -0.000224691 -0.000037576  0.154562806
  length of vectors
     6.399774707  6.985899169  7.477070052     0.166204717  0.171145607  0.154562974

VASP's OUTCAR for KPbO2, relaxed in r2SCAN+rVV10
  FREE ENERGIE OF THE ION-ELECTRON SYSTEM (eV)
  ---------------------------------------------------
  free  energy   TOTEN  =      -323.62201011 eV
  energy  without entropy=     -323.62201011  energy(sigma->0) =     -323.62201011
  in kB      -0.69248    -0.76053    -0.88122    -0.02897    -0.20726    -0.10470
  external pressure =       -0.78 kB  Pullay stress =        0.00 kB
 VOLUME and BASIS-vectors are now :
 -----------------------------------------------------------------------------
  energy-cutoff  :      600.00
  volume of cell :      274.86
      direct lattice vectors                 reciprocal lattice vectors
     6.351877638 -0.053193412 -0.007841869     0.157836521  0.042586364  0.037357724
    -1.814075506  6.731565641 -0.009249362     0.001353471  0.149035878  0.085356897
    -0.531196478 -3.689147563  6.449792833     0.000193844  0.000265504  0.155211567
  length of vectors
     6.352105207  6.971723709  7.449282316     0.167694858  0.171753675  0.155211915

VASP's OUTCAR for AgAu, relaxed in r2SCAN+D3(BJ)
  FREE ENERGIE OF THE ION-ELECTRON SYSTEM (eV)
  ---------------------------------------------------
  free  energy   TOTEN  =       -69.91360217 eV
  energy  without entropy=      -69.91121735  energy(sigma->0) =      -69.91240976
 Edisp (eV)   -0.59394
  in kB     -13.36778   -13.36778     3.04851     0.00000     0.00000     0.00000
  external pressure =       -7.90 kB  Pullay stress =        0.00 kB
 VOLUME and BASIS-vectors are now :
 -----------------------------------------------------------------------------
  energy-cutoff  :      600.00
  volume of cell :       34.07
      direct lattice vectors                 reciprocal lattice vectors
     2.895611377  0.000000000  0.000000000     0.345350211  0.000000000  0.000000000
     0.000000000  2.895611377  0.000000000     0.000000000  0.345350211  0.000000000
     0.000000000  0.000000000  4.062856073     0.000000000  0.000000000  0.246132273
  length of vectors
     2.895611377  2.895611377  4.062856073     0.345350211  0.345350211  0.246132273

VASP's OUTCAR for AgAu, relaxed in r2SCAN+D4
  FREE ENERGIE OF THE ION-ELECTRON SYSTEM (eV)
  ---------------------------------------------------
  free  energy   TOTEN  =       -69.75596929 eV
  energy  without entropy=      -69.75345835  energy(sigma->0) =      -69.75471382
  Edisp (eV):   -0.43369
  in kB     -13.87401   -13.87401     3.72398     0.00000    -0.00000     0.00000
  external pressure =       -8.01 kB  Pullay stress =        0.00 kB
 VOLUME and BASIS-vectors are now :
 -----------------------------------------------------------------------------
  energy-cutoff  :      600.00
  volume of cell :       34.33
      direct lattice vectors                 reciprocal lattice vectors
     2.906123091  0.000000000  0.000000000     0.344101048  0.000000000  0.000000000
     0.000000000  2.906123091  0.000000000     0.000000000  0.344101048  0.000000000
     0.000000000  0.000000000  4.064399211     0.000000000  0.000000000  0.246038823
  length of vectors
     2.906123091  2.906123091  4.064399211     0.344101048  0.344101048  0.246038823

VASP's OUTCAR for AgAu, relaxed in r2SCAN+rVV10
  FREE ENERGIE OF THE ION-ELECTRON SYSTEM (eV)
  ---------------------------------------------------
  free  energy   TOTEN  =       -68.35739015 eV
  energy  without entropy=      -68.35503378  energy(sigma->0) =      -68.35621196
  in kB     -12.61354   -12.61354     2.68758     0.00000     0.00000     0.00000
  external pressure =       -7.51 kB  Pullay stress =        0.00 kB
 VOLUME and BASIS-vectors are now :
 -----------------------------------------------------------------------------
  energy-cutoff  :      600.00
  volume of cell :       34.19
      direct lattice vectors                 reciprocal lattice vectors
     2.897797325  0.000000000  0.000000000     0.345089697  0.000000000  0.000000000
     0.000000000  2.897797325  0.000000000     0.000000000  0.345089697  0.000000000
     0.000000000  0.000000000  4.071762409     0.000000000  0.000000000  0.245593898
  length of vectors
     2.897797325  2.897797325  4.071762409     0.345089697  0.345089697  0.245593898

VASP's OUTCAR for K2Pb3O7, relaxed in r2SCAN+D3(BJ)
  FREE ENERGIE OF THE ION-ELECTRON SYSTEM (eV)
  ---------------------------------------------------
  free  energy   TOTEN  =      -973.15876349 eV
  energy  without entropy=     -973.15876349  energy(sigma->0) =     -973.15876349
 Edisp (eV)   -4.87202
  in kB      -1.13385    -1.92299    -1.32553     0.00000     0.00000     0.00000
  external pressure =       -1.46 kB  Pullay stress =        0.00 kB
 VOLUME and BASIS-vectors are now :
 -----------------------------------------------------------------------------
  energy-cutoff  :      600.00
  volume of cell :      744.53
      direct lattice vectors                 reciprocal lattice vectors
     0.000000000  3.306695716  0.000000000     0.000000000  0.302416698  0.000000000
     0.000000000  0.000000000 12.884249921     0.000000000  0.000000000  0.077614142
    17.475445346  0.000000000  0.000000000     0.057223148  0.000000000  0.000000000
  length of vectors
     3.306695716 12.884249921 17.475445346     0.302416698  0.077614142  0.057223148

VASP's OUTCAR for K2Pb3O7, relaxed in r2SCAN+D4
  FREE ENERGIE OF THE ION-ELECTRON SYSTEM (eV)
  ---------------------------------------------------
  free  energy   TOTEN  =      -971.81523698 eV
  energy  without entropy=     -971.81523698  energy(sigma->0) =     -971.81523698
  Edisp (eV):   -3.50845
  in kB      -1.16404    -1.89447    -1.31654     0.00000     0.00000     0.00000
  external pressure =       -1.46 kB  Pullay stress =        0.00 kB
 VOLUME and BASIS-vectors are now :
 -----------------------------------------------------------------------------
  energy-cutoff  :      600.00
  volume of cell :      748.06
      direct lattice vectors                 reciprocal lattice vectors
     0.000000000  3.309649000  0.000000000     0.000000000  0.302146844  0.000000000
     0.000000000  0.000000000 12.913334000     0.000000000  0.000000000  0.077439335
    17.503189000  0.000000000  0.000000000     0.057132446  0.000000000  0.000000000
  length of vectors
     3.309649000 12.913334000 17.503189000     0.302146844  0.077439335  0.057132446

VASP's OUTCAR for K2Pb3O7, relaxed in r2SCAN+rVV10
  FREE ENERGIE OF THE ION-ELECTRON SYSTEM (eV)
  ---------------------------------------------------
  free  energy   TOTEN  =      -955.48436930 eV
  energy  without entropy=     -955.48436930  energy(sigma->0) =     -955.48436930
  in kB      -0.57127    -1.32796    -0.69672     0.00000     0.00000     0.00000
  external pressure =       -0.87 kB  Pullay stress =        0.00 kB
 VOLUME and BASIS-vectors are now :
 -----------------------------------------------------------------------------
  energy-cutoff  :      600.00
  volume of cell :      742.72
      direct lattice vectors                 reciprocal lattice vectors
     0.000000000  3.305782171  0.000000000     0.000000000  0.302500270  0.000000000
     0.000000000  0.000000000 12.874754216     0.000000000  0.000000000  0.077671386
    17.450681670  0.000000000  0.000000000     0.057304352  0.000000000  0.000000000
  length of vectors
     3.305782171 12.874754216 17.450681670     0.302500270  0.077671386  0.057304352

VASP's OUTCAR for K2Pb4O7, relaxed in r2SCAN+D3(BJ)
  FREE ENERGIE OF THE ION-ELECTRON SYSTEM (eV)
  ---------------------------------------------------
  free  energy   TOTEN  =      -602.38400340 eV
  energy  without entropy=     -602.38400340  energy(sigma->0) =     -602.38400340
 Edisp (eV)   -2.65697
  in kB      -1.78281    -1.20677    -1.20545    -0.01076    -0.21879    -0.02989
  external pressure =       -1.40 kB  Pullay stress =        0.00 kB
 VOLUME and BASIS-vectors are now :
 -----------------------------------------------------------------------------
  energy-cutoff  :      600.00
  volume of cell :      459.90
      direct lattice vectors                 reciprocal lattice vectors
     6.616672140  0.000756547  0.001326444     0.151128220  0.000054376  0.025688711
     0.000260986  7.151681300 -0.016673578    -0.000021955  0.139896563  0.029725324
    -1.652038136 -2.066297102  9.723412700    -0.000020654  0.000239885  0.102892018
  length of vectors
     6.616672316  7.151700741 10.076882864     0.153295961  0.143019732  0.102892300

VASP's OUTCAR for K2Pb4O7, relaxed in r2SCAN+D4
  FREE ENERGIE OF THE ION-ELECTRON SYSTEM (eV)
  ---------------------------------------------------
  free  energy   TOTEN  =      -601.66726315 eV
  energy  without entropy=     -601.66726315  energy(sigma->0) =     -601.66726315
  Edisp (eV):   -1.92223
  in kB      -1.78869    -1.24203    -1.27714    -0.00790    -0.24798    -0.03756
  external pressure =       -1.44 kB  Pullay stress =        0.00 kB
 VOLUME and BASIS-vectors are now :
 -----------------------------------------------------------------------------
  energy-cutoff  :      600.00
  volume of cell :      463.51
      direct lattice vectors                 reciprocal lattice vectors
     6.624978555  0.000465797  0.001191033     0.150939281  0.000070076  0.025580871
    -0.000054541  7.167644506 -0.019313031    -0.000015145  0.139595731  0.029647265
    -1.654222705 -2.074358260  9.766381542    -0.000018437  0.000276042  0.102447576
  length of vectors
     6.624978678  7.167670525 10.120356879     0.153091647  0.142709246  0.102447949

VASP's OUTCAR for K2Pb4O7, relaxed in r2SCAN+rVV10
  FREE ENERGIE OF THE ION-ELECTRON SYSTEM (eV)
  ---------------------------------------------------
  free  energy   TOTEN  =      -592.13801748 eV
  energy  without entropy=     -592.13801748  energy(sigma->0) =     -592.13801748
  in kB      -0.64861    -1.27394    -1.68060    -0.15798    -0.30277     0.09709
  external pressure =       -1.20 kB  Pullay stress =        0.00 kB
 VOLUME and BASIS-vectors are now :
 -----------------------------------------------------------------------------
  energy-cutoff  :      600.00
  volume of cell :      458.18
      direct lattice vectors                 reciprocal lattice vectors
     6.609371395  0.000663631 -0.001750881     0.151307157 -0.000130384  0.025764782
    -0.001265415  7.156540118  0.043647227    -0.000005971  0.139547217  0.030350953
    -1.649149140 -2.104170323  9.674202356     0.000027411 -0.000629621  0.103235423
  length of vectors
     6.609371660  7.156673330 10.036803120     0.153485168  0.142809685  0.103237347

VASP's OUTCAR for PbO (form 2), relaxed in r2SCAN+D3(BJ)
  FREE ENERGIE OF THE ION-ELECTRON SYSTEM (eV)
  ---------------------------------------------------
  free  energy   TOTEN  =      -259.02559332 eV
  energy  without entropy=     -259.02559332  energy(sigma->0) =     -259.02559332
 Edisp (eV)   -0.91775
  in kB      -1.41235    -1.74798    -0.59532     0.00000    -0.00000     0.00000
  external pressure =       -1.25 kB  Pullay stress =        0.00 kB
 VOLUME and BASIS-vectors are now :
 -----------------------------------------------------------------------------
  energy-cutoff  :      600.00
  volume of cell :      156.02
      direct lattice vectors                 reciprocal lattice vectors
     0.000000000  0.000000000 -4.717716739    -0.000000000 -0.000000000 -0.211966944
     0.000000000 -5.551174260  0.000000000    -0.000000000 -0.180142066 -0.000000000
    -5.957659992  0.000000000  0.000000000    -0.167851136 -0.000000000 -0.000000000
  length of vectors
     4.717716739  5.551174260  5.957659992     0.211966944  0.180142066  0.167851136

VASP's OUTCAR for PbO (form 2), relaxed in r2SCAN+D4
  FREE ENERGIE OF THE ION-ELECTRON SYSTEM (eV)
  ---------------------------------------------------
  free  energy   TOTEN  =      -258.89379519 eV
  energy  without entropy=     -258.89379519  energy(sigma->0) =     -258.89379519
  Edisp (eV):   -0.77802
  in kB      -2.24328    -1.90152     0.06780     0.00000     0.00000     0.00000
  external pressure =       -1.36 kB  Pullay stress =        0.00 kB
 VOLUME and BASIS-vectors are now :
 -----------------------------------------------------------------------------
  energy-cutoff  :      600.00
  volume of cell :      157.52
      direct lattice vectors                 reciprocal lattice vectors
     0.000000000  0.000000000 -4.720402567    -0.000000000 -0.000000000 -0.211846339
     0.000000000 -5.566849642  0.000000000    -0.000000000 -0.179634814 -0.000000000
    -5.994316003  0.000000000  0.000000000    -0.166824705 -0.000000000 -0.000000000
  length of vectors
     4.720402567  5.566849642  5.994316003     0.211846339  0.179634814  0.166824705

VASP's OUTCAR for PbO (form 2), relaxed in r2SCAN+rVV10
  FREE ENERGIE OF THE ION-ELECTRON SYSTEM (eV)
  ---------------------------------------------------
  free  energy   TOTEN  =      -255.41032504 eV
  energy  without entropy=     -255.41032504  energy(sigma->0) =     -255.41032504
  in kB      -1.65882    -1.09326    -0.07622     0.00000     0.00000     0.00000
  external pressure =       -0.94 kB  Pullay stress =        0.00 kB
 VOLUME and BASIS-vectors are now :
 -----------------------------------------------------------------------------
  energy-cutoff  :      600.00
  volume of cell :      154.41
      direct lattice vectors                 reciprocal lattice vectors
     0.000000000  0.000000000  4.713808279     0.000000000  0.000000000  0.212142697
     5.521484109  0.000000000  0.000000000     0.181110727  0.000000000  0.000000000
     0.000000000  5.932706237  0.000000000     0.000000000  0.168557141  0.000000000
  length of vectors
     4.713808279  5.521484109  5.932706237     0.212142697  0.181110727  0.168557141

VASP's OUTCAR for O2 gas, relaxed in r2SCAN+D3(BJ)
  FREE ENERGIE OF THE ION-ELECTRON SYSTEM (eV)
  ---------------------------------------------------
  free  energy   TOTEN  =       -12.04109081 eV
  energy  without entropy=      -12.04109081  energy(sigma->0) =      -12.04109081
 Edisp (eV)   -0.00177
  in kB      -0.04013    -0.03435    -0.06117    -0.00011    -0.00223     0.00113
  external pressure =       -0.05 kB  Pullay stress =        0.00 kB
 VOLUME and BASIS-vectors are now :
 -----------------------------------------------------------------------------
  energy-cutoff  :      600.00
  volume of cell :     1634.34
      direct lattice vectors                 reciprocal lattice vectors
    11.284980000 -0.000000000  0.000000000     0.088613360 -0.000000000 -0.000000000
     0.000000000 11.338940000  0.000000000     0.000000000  0.088191665 -0.000000000
     0.000000000  0.000000000 12.772320000    -0.000000000 -0.000000000  0.078294311
  length of vectors
    11.284980000 11.338940000 12.772320000     0.088613360  0.088191665  0.078294311

VASP's OUTCAR for O2 gas, relaxed in r2SCAN+D4
  FREE ENERGIE OF THE ION-ELECTRON SYSTEM (eV)
  ---------------------------------------------------
  free  energy   TOTEN  =       -12.04110212 eV
  energy  without entropy=      -12.04110212  energy(sigma->0) =      -12.04110212
  Edisp (eV):   -0.00178
  in kB      -0.04019    -0.03435    -0.06124    -0.00009    -0.00224     0.00111
  external pressure =       -0.05 kB  Pullay stress =        0.00 kB
 VOLUME and BASIS-vectors are now :
 -----------------------------------------------------------------------------
  energy-cutoff  :      600.00
  volume of cell :     1634.34
      direct lattice vectors                 reciprocal lattice vectors
    11.284980000 -0.000000000 -0.000000000     0.088613360 -0.000000000 -0.000000000
     0.000000000 11.338940000  0.000000000     0.000000000  0.088191665 -0.000000000
     0.000000000  0.000000000 12.772320000    -0.000000000 -0.000000000  0.078294311
  length of vectors
    11.284980000 11.338940000 12.772320000     0.088613360  0.088191665  0.078294311

VASP's OUTCAR for O2 gas, relaxed in r2SCAN+rVV10
  FREE ENERGIE OF THE ION-ELECTRON SYSTEM (eV)
  ---------------------------------------------------
  free  energy   TOTEN  =       -11.51832217 eV
  energy  without entropy=      -11.51832217  energy(sigma->0) =      -11.51832217
  in kB      -0.04017    -0.03443    -0.06015    -0.00006    -0.00220     0.00086
  external pressure =       -0.04 kB  Pullay stress =        0.00 kB
 VOLUME and BASIS-vectors are now :
 -----------------------------------------------------------------------------
  energy-cutoff  :      600.00
  volume of cell :     1634.34
      direct lattice vectors                 reciprocal lattice vectors
    11.284980000 -0.000000000 -0.000000000     0.088613360 -0.000000000 -0.000000000
     0.000000000 11.338940000  0.000000000     0.000000000  0.088191665 -0.000000000
     0.000000000  0.000000000 12.772320000     0.000000000 -0.000000000  0.078294311
  length of vectors
    11.284980000 11.338940000 12.772320000     0.088613360  0.088191665  0.078294311
